# Searches of neighbouring compositions: MnAsTe4F

DFT here is VASP in r²SCAN+rVV10. “The potential” is a learned interatomic potential.

MnTe4As2, as DFT relaxed it:
P1; a 8.120, b 8.158, c 14.216, α 106.6, β 90.1, γ 119.8
Mn 0.916 0.587 0.265
Mn 0.997 0.747 0.002
Mn 0.580 0.914 0.742
Mn 0.420 0.590 0.263
Te 0.782 0.822 0.873
Te 0.705 0.166 0.128
Te 0.628 0.511 0.385
Te 0.863 0.484 0.608
Te 0.284 0.323 0.869
Te 0.203 0.160 0.129
Te 0.122 0.000 0.388
Te 0.374 0.501 0.620
Te 0.785 0.328 0.878
Te 0.703 0.652 0.127
Te 0.625 0.000 0.388
Te 0.861 0.991 0.613
Te 0.283 0.822 0.872
Te 0.197 0.653 0.128
Te 0.130 0.509 0.383
Te 0.373 0.991 0.614
As 0.485 0.727 0.978
As 0.567 0.403 0.732
As 0.430 0.121 0.294
As 0.083 0.404 0.725
As 0.514 0.261 0.006
As 0.939 0.120 0.288
As 0.997 0.258 0.018
As 0.067 0.889 0.708
Mn has 6 Te at 2.82–3.01 Å; As has 4 or 6 Te at 2.64–3.21 Å.

The relaxation of MnTe4As2 on the coarser k-mesh, printed by the script:
step   energy/eV  volume/Å³  force/(eV/Å)  pressure/GPa  cycles
   1  -586.52923     760.56        0.2065         0.905      29
   2  -586.55508    775.422        0.2181         0.529      12
   3  -586.59081    778.049        0.0642        -0.077      12
   4  -586.59466    771.863        0.0313         0.091      13

VASP's OSZICAR for MnTe4As2, on the final 5×5×3 k-mesh:
       N       E                     dE             d eps       ncg     rms          rms(c)
DAV:   1     0.669376743635E+04    0.66938E+04   -0.86676E+04 41427   0.563E+03
DAV:   2     0.142129454809E+04   -0.52725E+04   -0.49056E+04 34648   0.180E+03
DAV:   3    -0.208896504157E+03   -0.16302E+04   -0.15423E+04 39116   0.562E+02
DAV:   4    -0.573102783998E+03   -0.36421E+03   -0.33100E+03 47228   0.316E+02
DAV:   5    -0.639172345841E+03   -0.66070E+02   -0.60370E+02 49000   0.161E+02
DAV:   6    -0.648989878533E+03   -0.98175E+01   -0.89426E+01 50688   0.428E+01    0.582E+01
DAV:   7    -0.603107506234E+03    0.45882E+02   -0.17336E+02 42576   0.127E+02    0.666E+01
DAV:   8    -0.579581179626E+03    0.23526E+02   -0.75944E+01 44240   0.148E+02    0.314E+01
DAV:   9    -0.582170963354E+03   -0.25898E+01   -0.13720E+01 47296   0.207E+01    0.250E+01
DAV:  10    -0.585131839319E+03   -0.29609E+01   -0.34194E+00 47000   0.181E+01    0.158E+01
DAV:  11    -0.585958935925E+03   -0.82710E+00   -0.64116E+00 44696   0.286E+01    0.985E+00
DAV:  12    -0.586183608668E+03   -0.22467E+00   -0.14946E+00 46240   0.682E+00    0.855E+00
DAV:  13    -0.586340785367E+03   -0.15718E+00   -0.69522E-02 45168   0.299E+00    0.725E+00
DAV:  14    -0.586499652021E+03   -0.15887E+00   -0.11896E-01 40112   0.485E+00    0.474E+00
DAV:  15    -0.586604078420E+03   -0.10443E+00   -0.22559E-01 40368   0.619E+00    0.148E+00
DAV:  16    -0.586610018924E+03   -0.59405E-02   -0.69440E-02 43720   0.259E+00    0.746E-01
DAV:  17    -0.586606015375E+03    0.40035E-02   -0.10142E-02 44000   0.147E+00    0.523E-01
DAV:  18    -0.586603695917E+03    0.23195E-02   -0.71482E-03 42480   0.105E+00    0.303E-01
DAV:  19    -0.586603454231E+03    0.24169E-03   -0.20840E-03 43088   0.348E-01    0.139E-01
DAV:  20    -0.586602867520E+03    0.58671E-03   -0.95711E-04 39720   0.374E-01    0.105E-01
DAV:  21    -0.586602925335E+03   -0.57814E-04   -0.22373E-04 37208   0.149E-01    0.652E-02
DAV:  22    -0.586602994005E+03   -0.68670E-04   -0.74143E-05 27792   0.166E-01    0.379E-02
DAV:  23    -0.586602975369E+03    0.18636E-04   -0.55837E-05 24184   0.968E-02    0.367E-02
DAV:  24    -0.586603009466E+03   -0.34097E-04   -0.17251E-05 20448   0.597E-02    0.211E-02
DAV:  25    -0.586603031242E+03   -0.21776E-04   -0.12288E-05 20664   0.376E-02    0.629E-03
DAV:  26    -0.586603036864E+03   -0.56218E-05   -0.40730E-06 18024   0.370E-02
   1 F= -.58660304E+03 E0= -.58659401E+03  d E =-.180508E-01  mag=    19.8333

MnTe5As2, as DFT relaxed it:
P1; a 4.022, b 13.928, c 15.829, α 85.5, β 82.8, γ 90.0
Mn 0.007 0.249 0.995
Mn 0.507 0.000 0.995
Mn 0.007 0.749 0.995
Mn 0.507 0.499 0.995
Te 0.461 0.158 0.088
Te 0.254 0.623 0.496
Te 0.362 0.809 0.275
Te 0.053 0.091 0.902
Te 0.647 0.688 0.716
Te 0.961 0.408 0.089
Te 0.755 0.874 0.494
Te 0.863 0.561 0.273
Te 0.553 0.341 0.902
Te 0.146 0.936 0.717
Te 0.461 0.658 0.088
Te 0.254 0.123 0.497
Te 0.362 0.309 0.275
Te 0.053 0.591 0.902
Te 0.647 0.188 0.715
Te 0.962 0.908 0.088
Te 0.755 0.374 0.494
Te 0.863 0.061 0.272
Te 0.553 0.841 0.902
Te 0.146 0.437 0.718
As 0.694 0.531 0.620
As 0.810 0.718 0.381
As 0.198 0.779 0.609
As 0.315 0.966 0.370
As 0.695 0.030 0.618
As 0.810 0.220 0.381
As 0.198 0.277 0.609
As 0.313 0.467 0.373
Mn has 6 Te at 2.74–2.75 Å; As has 6 Te at 2.75–3.07 Å.

The relaxation of MnTe5As2 on the coarser k-mesh, printed by the script:
step   energy/eV  volume/Å³  force/(eV/Å)  pressure/GPa  cycles
   1  -687.91838    855.137        0.1209         1.163      22
   2  -688.00454    872.326        0.1262         0.558      11
   3  -688.03526    886.191        0.0667        -0.067      14
   4  -688.04023    881.083        0.0248         0.051      13
   5   -688.0399    877.172        0.0199          0.19      12
   6  -688.04117    877.108         0.014         0.161      13

VASP's OSZICAR for MnTe5As2, on the final 8×3×2 k-mesh:
       N       E                     dE             d eps       ncg     rms          rms(c)
DAV:   1     0.696600827027E+04    0.69660E+04   -0.93716E+04 31666   0.531E+03
DAV:   2     0.142092414060E+04   -0.55451E+04   -0.51524E+04 25288   0.171E+03
DAV:   3    -0.284692737626E+03   -0.17056E+04   -0.16072E+04 29308   0.534E+02
DAV:   4    -0.676829271469E+03   -0.39214E+03   -0.35378E+03 35164   0.306E+02
DAV:   5    -0.748114852841E+03   -0.71286E+02   -0.64984E+02 36808   0.157E+02
DAV:   6    -0.757870349370E+03   -0.97555E+01   -0.90565E+01 37960   0.407E+01    0.516E+01
DAV:   7    -0.692132782053E+03    0.65738E+02   -0.13732E+02 30944   0.114E+02    0.470E+01
DAV:   8    -0.686662982473E+03    0.54698E+01   -0.51167E+01 34216   0.106E+02    0.242E+01
DAV:   9    -0.686397889053E+03    0.26509E+00   -0.66069E+00 36000   0.200E+01    0.183E+01
DAV:  10    -0.687717876796E+03   -0.13200E+01   -0.50605E+00 34296   0.230E+01    0.984E+00
DAV:  11    -0.687959713918E+03   -0.24184E+00   -0.13855E+00 33384   0.929E+00    0.509E+00
DAV:  12    -0.688034881479E+03   -0.75168E-01   -0.17917E-01 35184   0.237E+00    0.409E+00
DAV:  13    -0.688068970580E+03   -0.34089E-01   -0.16636E-01 31896   0.558E+00    0.185E+00
DAV:  14    -0.688060954489E+03    0.80161E-02   -0.10232E-01 32472   0.336E+00    0.734E-01
DAV:  15    -0.688061824419E+03   -0.86993E-03   -0.11122E-02 31280   0.909E-01    0.380E-01
DAV:  16    -0.688061973267E+03   -0.14885E-03   -0.23916E-03 32192   0.425E-01    0.188E-01
DAV:  17    -0.688062235825E+03   -0.26256E-03   -0.95245E-04 29728   0.401E-01    0.109E-01
DAV:  18    -0.688062198012E+03    0.37812E-04   -0.45079E-04 27440   0.183E-01    0.555E-02
DAV:  19    -0.688062233821E+03   -0.35808E-04   -0.55285E-05 21056   0.103E-01    0.278E-02
DAV:  20    -0.688062275080E+03   -0.41259E-04   -0.64273E-06 15184   0.412E-02    0.140E-02
DAV:  21    -0.688062294218E+03   -0.19138E-04   -0.53065E-06 14776   0.331E-02    0.647E-03
DAV:  22    -0.688062297015E+03   -0.27971E-05   -0.44917E-06 14056   0.338E-02
   1 F= -.68806230E+03 E0= -.68804014E+03  d E =-.443167E-01  mag=    12.4742

Mn2Te4As, as DFT relaxed it:
P21/c; a 13.575, b 8.059, c 6.974, α 90.0, β 99.5, γ 90.0
Mn 4e 0.758 0.124 0.164
Mn 4e 0.499 0.373 0.246
Te 4e 0.115 0.379 0.122
Te 4e 0.620 0.616 0.458
Te 4e 0.378 0.627 0.052
Te 4e 0.124 0.627 0.630
As 4e 0.219 0.371 0.821
Mn has 6 Te at 2.80–2.96 Å; As has 4 Te at 2.67–3.16 Å.

The relaxation of Mn2Te4As on the coarser k-mesh, printed by the script:
step   energy/eV  volume/Å³  force/(eV/Å)  pressure/GPa  cycles
   1  -598.56482    742.604        0.1791         0.496      26
   2  -598.57644    757.538        0.1771        -0.171      15
   3  -598.60573    752.004        0.0571         0.106      14
   4  -598.60958    752.556         0.023         0.105      11

VASP's OSZICAR for Mn2Te4As, on the final 5×4×3 k-mesh:
       N       E                     dE             d eps       ncg     rms          rms(c)
DAV:   1     0.732209683549E+04    0.73221E+04   -0.91674E+04 27472   0.423E+03
DAV:   2     0.158110453166E+04   -0.57410E+04   -0.53464E+04 25808   0.171E+03
DAV:   3    -0.230700996852E+03   -0.18118E+04   -0.17055E+04 30160   0.779E+02
DAV:   4    -0.600053014661E+03   -0.36935E+03   -0.33404E+03 34232   0.427E+02
DAV:   5    -0.672478618096E+03   -0.72426E+02   -0.65494E+02 31648   0.213E+02
DAV:   6    -0.684756108138E+03   -0.12277E+02   -0.11340E+02 32608   0.774E+01    0.579E+01
DAV:   7    -0.591022701452E+03    0.93733E+02   -0.20077E+02 27080   0.158E+02    0.301E+01
DAV:   8    -0.595980842823E+03   -0.49581E+01   -0.33212E+01 31096   0.537E+01    0.224E+01
DAV:   9    -0.597506433366E+03   -0.15256E+01   -0.43591E+00 30208   0.258E+01    0.161E+01
DAV:  10    -0.598172533443E+03   -0.66610E+00   -0.43107E+00 29928   0.185E+01    0.939E+00
DAV:  11    -0.598426363379E+03   -0.25383E+00   -0.10531E+00 29640   0.915E+00    0.740E+00
DAV:  12    -0.598505631412E+03   -0.79268E-01   -0.10476E-01 30256   0.396E+00    0.560E+00
DAV:  13    -0.598628446591E+03   -0.12282E+00   -0.18161E-01 29640   0.660E+00    0.125E+00
DAV:  14    -0.598638381764E+03   -0.99352E-02   -0.53830E-02 28568   0.224E+00    0.743E-01
DAV:  15    -0.598637561558E+03    0.82021E-03   -0.68213E-03 31840   0.116E+00    0.453E-01
DAV:  16    -0.598637610688E+03   -0.49130E-04   -0.43534E-03 29648   0.514E-01    0.281E-01
DAV:  17    -0.598636665161E+03    0.94553E-03   -0.13520E-03 28992   0.275E-01    0.146E-01
DAV:  18    -0.598636618859E+03    0.46302E-04   -0.28787E-04 25600   0.212E-01    0.815E-02
DAV:  19    -0.598636724883E+03   -0.10602E-03   -0.14048E-05 14920   0.830E-02    0.485E-02
DAV:  20    -0.598636795150E+03   -0.70267E-04   -0.34086E-05 14856   0.561E-02    0.201E-02
DAV:  21    -0.598636855223E+03   -0.60073E-04   -0.33469E-05 15520   0.594E-02    0.756E-03
DAV:  22    -0.598636872217E+03   -0.16994E-04   -0.72043E-06 11280   0.451E-02    0.584E-03
DAV:  23    -0.598636881321E+03   -0.91040E-05   -0.61910E-06 10968   0.326E-02    0.362E-03
DAV:  24    -0.598636880907E+03    0.41375E-06   -0.45896E-06 10776   0.372E-02
   1 F= -.59863688E+03 E0= -.59861718E+03  d E =-.393953E-01  mag=    35.9999

Mn2Te5As2, as DFT relaxed it:
P-1; a 8.135, b 8.168, c 17.218, α 89.4, β 83.2, γ 60.1
Mn 2i 0.348 0.954 0.690
Mn 2i 0.449 0.655 0.900
Mn 2i 0.853 0.953 0.690
Mn 2i 0.947 0.655 0.900
Te 2i 0.857 0.186 0.198
Te 2i 0.248 0.000 0.000
Te 2i 0.450 0.899 0.401
Te 2i 0.352 0.693 0.198
Te 2i 0.751 0.499 0.000
Te 2i 0.454 0.393 0.406
Te 2i 0.357 0.186 0.199
Te 2i 0.950 0.897 0.403
Te 2i 0.856 0.692 0.198
Te 2i 0.949 0.394 0.406
As 2i 0.451 0.155 0.886
As 2i 0.363 0.437 0.673
As 2i 0.953 0.146 0.897
As 2i 0.863 0.440 0.670
Mn has 6 Te at 2.81–3.07 Å; As has 3 or 6 Te at 2.63–3.07 Å.

The relaxation of Mn2Te5As2 on the coarser k-mesh, printed by the script:
step   energy/eV  volume/Å³  force/(eV/Å)  pressure/GPa  cycles
   1  -755.61404    974.619        0.2204         0.621      28
   2  -755.59762    994.235         0.236        -0.119      16
   3  -755.66124    984.348        0.1221        -0.021      14
   4  -755.67726    983.694        0.0338         0.016      13

VASP's OSZICAR for Mn2Te5As2, on the final 5×5×2 k-mesh:
       N       E                     dE             d eps       ncg     rms          rms(c)
DAV:   1     0.992269725608E+04    0.99227E+04   -0.10679E+05 37371   0.509E+03
DAV:   2     0.235634762929E+04   -0.75663E+04   -0.70399E+04 33224   0.170E+03
DAV:   3    -0.149867770964E+03   -0.25062E+04   -0.23818E+04 36932   0.684E+02
DAV:   4    -0.697122167889E+03   -0.54725E+03   -0.49119E+03 46428   0.408E+02
DAV:   5    -0.828554468883E+03   -0.13143E+03   -0.11820E+03 43001   0.235E+02
DAV:   6    -0.851668320383E+03   -0.23114E+02   -0.21111E+02 44776   0.904E+01    0.652E+01
DAV:   7    -0.749197417324E+03    0.10247E+03   -0.23697E+02 38512   0.142E+02    0.383E+01
DAV:   8    -0.750698129145E+03   -0.15007E+01   -0.51067E+01 39544   0.860E+01    0.287E+01
DAV:   9    -0.751762220197E+03   -0.10641E+01   -0.12276E+01 43296   0.303E+01    0.249E+01
DAV:  10    -0.753913002734E+03   -0.21508E+01   -0.28650E+00 42400   0.121E+01    0.187E+01
DAV:  11    -0.754993947103E+03   -0.10809E+01   -0.56555E+00 39696   0.193E+01    0.121E+01
DAV:  12    -0.754463083534E+03    0.53086E+00   -0.21285E+00 41416   0.141E+01    0.132E+01
DAV:  13    -0.754884880160E+03   -0.42180E+00   -0.36074E-01 39917   0.613E+00    0.110E+01
DAV:  14    -0.755308829231E+03   -0.42395E+00   -0.25196E-01 37296   0.594E+00    0.755E+00
DAV:  15    -0.755702029350E+03   -0.39320E+00   -0.53215E-01 39973   0.785E+00    0.156E+00
DAV:  16    -0.755702379779E+03   -0.35043E-03   -0.16804E-01 39600   0.534E+00    0.693E-01
DAV:  17    -0.755706451224E+03   -0.40714E-02   -0.31195E-02 41848   0.102E+00    0.508E-01
DAV:  18    -0.755703416361E+03    0.30349E-02   -0.69682E-03 38248   0.507E-01    0.649E-01
DAV:  19    -0.755707279169E+03   -0.38628E-02   -0.19154E-03 37632   0.473E-01    0.337E-01
DAV:  20    -0.755707408363E+03   -0.12919E-03   -0.13150E-03 39104   0.354E-01    0.164E-01
DAV:  21    -0.755707866066E+03   -0.45770E-03   -0.61121E-04 35208   0.269E-01    0.672E-02
DAV:  22    -0.755707941469E+03   -0.75403E-04   -0.90767E-05 24768   0.109E-01    0.624E-02
DAV:  23    -0.755707954144E+03   -0.12675E-04   -0.11103E-05 17584   0.639E-02    0.431E-02
DAV:  24    -0.755707996503E+03   -0.42358E-04   -0.12516E-05 17160   0.837E-02    0.271E-02
DAV:  25    -0.755707992624E+03    0.38787E-05   -0.22829E-05 20136   0.901E-02
   1 F= -.75570799E+03 E0= -.75568684E+03  d E =-.423076E-01  mag=    39.3240

MnTe2, as DFT relaxed it:
P-3m1; a 3.919, b 3.919, c 5.941, α 90.0, β 90.0, γ 120.0
Mn 1a 0.000 0.000 0.000
Te 2d 0.667 0.333 0.254
Mn has 6 Te at 2.72 Å.

The relaxation of MnTe2 on the coarser k-mesh, printed by the script:
step  energy/eV  volume/Å³  force/(eV/Å)  pressure/GPa  cycles
   1  -67.71896      85.77        0.1371        -0.669      22
   2   -67.7345     84.055        0.1613        -0.338      14
   3  -67.76444     81.318        0.1734        -0.023      15
   4  -67.77552     78.762        0.0982         0.383      13
   5  -67.77889     79.039        0.0208         0.002      12
   6  -67.77899     79.008        0.0025         0.056      12

VASP's OSZICAR for MnTe2, on the final 10×10×6 k-mesh:
       N       E                     dE             d eps       ncg     rms          rms(c)
DAV:   1     0.126587055909E+03    0.12659E+03   -0.14029E+04 14824   0.104E+03
DAV:   2    -0.700513963155E+02   -0.19664E+03   -0.18571E+03 14848   0.365E+02
DAV:   3    -0.793750203156E+02   -0.93236E+01   -0.92423E+01 15000   0.873E+01
DAV:   4    -0.794770054310E+02   -0.10199E+00   -0.10193E+00 13432   0.672E+00
DAV:   5    -0.794828619600E+02   -0.58565E-02   -0.58563E-02 12512   0.141E+00
DAV:   6    -0.794830441247E+02   -0.18216E-03   -0.18216E-03 15680   0.425E-01    0.210E+01
DAV:   7    -0.675356332820E+02    0.11947E+02   -0.23875E+01 13720   0.110E+02    0.998E+00
DAV:   8    -0.676109069057E+02   -0.75274E-01   -0.35341E+00 14816   0.366E+01    0.632E+00
DAV:   9    -0.676631967382E+02   -0.52290E-01   -0.16980E-01 15000   0.720E+00    0.491E+00
DAV:  10    -0.677321888238E+02   -0.68992E-01   -0.47196E-01 14528   0.100E+01    0.174E+00
DAV:  11    -0.677596195582E+02   -0.27431E-01   -0.29097E-02 14328   0.243E+00    0.123E+00
DAV:  12    -0.677727054759E+02   -0.13086E-01   -0.12151E-02 14256   0.337E+00    0.555E-01
DAV:  13    -0.677757817135E+02   -0.30762E-02   -0.35229E-03 14504   0.130E+00    0.203E-01
DAV:  14    -0.677760940572E+02   -0.31234E-03   -0.12509E-03 14552   0.445E-01    0.935E-02
DAV:  15    -0.677760442363E+02    0.49821E-04   -0.31080E-04 15016   0.338E-01    0.549E-02
DAV:  16    -0.677760516679E+02   -0.74316E-05   -0.42401E-05 14760   0.852E-02    0.303E-02
DAV:  17    -0.677760550560E+02   -0.33881E-05   -0.15111E-05 14464   0.760E-02    0.156E-02
DAV:  18    -0.677760636457E+02   -0.85897E-05   -0.54613E-06 14088   0.515E-02    0.717E-03
DAV:  19    -0.677760671111E+02   -0.34654E-05   -0.12173E-06  7136   0.317E-02    0.244E-03
DAV:  20    -0.677760677395E+02   -0.62844E-06   -0.48456E-07  7000   0.908E-03
   1 F= -.67776068E+02 E0= -.67772739E+02  d E =-.665813E-02  mag=     3.1771

As, as DFT relaxed it:
R-3m; a 3.765, b 3.765, c 10.654, α 90.0, β 90.0, γ 120.0
As 6c 0.667 0.333 0.107
As has 3 neighbours at 2.52 Å.

The relaxation of As on the coarser k-mesh, printed by the script:
step  energy/eV  volume/Å³  force/(eV/Å)  pressure/GPa  cycles
   1  -28.56743     53.835         0.052        -0.866       7
   2  -28.57091     52.757        0.0547        -0.696      10
   3  -28.58161     50.189        0.0184        -0.223      10
   4  -28.59091      47.61         0.087         0.867      10
   5   -28.5982      45.72        0.1138         1.382       9
   6  -28.60443     43.448        0.2173         2.552       9
   7  -28.60321     41.484        0.2515         3.459      10
   8  -28.62033     43.375        0.0871         1.127      10
   9  -28.62284     43.592        0.0135         0.101      10

VASP's OSZICAR for As, on the final 12×11×9 k-mesh:
       N       E                     dE             d eps       ncg     rms          rms(c)
DAV:   1    -0.286180986861E+02   -0.28618E+02   -0.84288E-01 38432   0.865E+00    0.654E-01
DAV:   2    -0.286157243301E+02    0.23744E-02   -0.13935E-02 43520   0.154E+00    0.367E-01
DAV:   3    -0.286148941070E+02    0.83022E-03   -0.35012E-03 51388   0.875E-01    0.461E-02
DAV:   4    -0.286148604244E+02    0.33683E-04   -0.27588E-04 43832   0.227E-01    0.287E-02
DAV:   5    -0.286148395943E+02    0.20830E-04   -0.45691E-05 48408   0.132E-01    0.481E-03
DAV:   6    -0.286148386883E+02    0.90595E-06   -0.31077E-06 38240   0.209E-02    0.198E-03
DAV:   7    -0.286148377609E+02    0.92741E-06   -0.15818E-07 23640   0.617E-03    0.304E-04
DAV:   8    -0.286148378289E+02   -0.68020E-07   -0.44594E-08 20396   0.239E-03
   1 F= -.28614838E+02 E0= -.28614493E+02  d E =-.690301E-03

The lowest states of the two searches for MnTe2As, in the potential:
group  atoms  Å³/atom  meV/atom
P21/m      8    25.55       0.0
P21/m      8    25.55       0.0
Pm        16    25.52       6.0
Pm        16    25.55       8.6
Ama2       8    25.50      11.6
Ama2       8    25.50      11.6
P-1       32    25.91      12.9
P1        32    26.17      15.5
P-1        8    28.06      16.7
P-1        8    28.06      16.7
Pm        24    25.17      16.9
Cm         8    25.70      18.7

The lowest of them:
P21/m; a 5.784, b 3.888, c 9.218, α 90.0, β 99.6, γ 90.0
Mn 2e 0.777 0.250 0.610
Te 2e 0.865 0.750 0.828
Te 2e 0.279 0.250 0.607
As 2e 0.454 0.750 0.910
Mn has 6 Te at 2.77–2.91 Å; As has 1 Te at 2.61 Å.

The lowest states of the two searches for MnTe4As, in the potential:
group  atoms  Å³/atom  meV/atom
P1        18    27.28       0.0
P1        18    27.40       1.2
P1        24    28.47       2.6
P-1       18    27.34       2.7
P1        12    28.27       4.1
P-1       24    28.64       4.5
P1         6    28.16       5.2
Pc        12    28.14       6.2
Pmn21     12    28.13       6.5
P1        18    28.13       8.5
P1        18    27.93       9.5
P1        12    28.14       9.7

The lowest of them:
P1; a 7.339, b 7.927, c 9.021, α 77.3, β 81.9, γ 74.3
Mn 0.308 0.385 0.657
Mn 0.489 0.006 0.002
Mn 0.487 0.503 0.005
Te 0.021 0.699 0.649
Te 0.998 0.793 0.338
Te 0.018 0.219 0.650
Te 0.580 0.066 0.687
Te 0.410 0.944 0.321
Te 0.757 0.678 0.031
Te 0.407 0.441 0.333
Te 0.001 0.291 0.339
Te 0.222 0.829 0.972
Te 0.581 0.553 0.687
Te 0.224 0.329 0.971
Te 0.758 0.182 0.033
As 0.693 0.120 0.338
As 0.690 0.622 0.335
As 0.313 0.881 0.667
Mn has 6 Te at 2.74–2.90 Å; As has 6 Te at 2.68–3.12 Å; Te–Te contacts of 2.75 Å.

The lowest states of the two searches for MnTe4As2, in the potential:
group  atoms  Å³/atom  meV/atom
P1        28    27.16       0.0
P1        28    27.39       0.4
P1        28    27.23       1.0
P-1       28    27.03       1.1
P21       28    26.95       1.3
P21       28    26.95       1.3
C2/c      56    27.09       1.3
Pc        28    27.38       1.4
P1        28    27.56       1.8
C2        28    26.96       1.9
P-1       28    26.99       1.9
P2/c      56    27.09       2.0

The lowest of them:
P1; a 8.091, b 8.128, c 14.114, α 90.2, β 106.6, γ 119.7
Mn 0.351 0.679 0.266
Mn 0.003 0.253 0.001
Mn 0.160 0.826 0.740
Mn 0.844 0.675 0.264
Te 0.090 0.050 0.871
Te 0.424 0.964 0.127
Te 0.762 0.878 0.391
Te 0.744 0.125 0.606
Te 0.584 0.547 0.867
Te 0.926 0.966 0.130
Te 0.266 0.385 0.391
Te 0.246 0.122 0.618
Te 0.093 0.552 0.879
Te 0.424 0.472 0.127
Te 0.764 0.386 0.392
Te 0.747 0.620 0.609
Te 0.587 0.048 0.870
Te 0.929 0.473 0.128
Te 0.257 0.877 0.388
Te 0.240 0.620 0.611
As 0.491 0.252 0.973
As 0.168 0.332 0.730
As 0.865 0.174 0.297
As 0.642 0.322 0.722
As 0.490 0.744 0.008
As 0.351 0.169 0.292
As 0.023 0.760 0.020
As 0.639 0.819 0.703
Mn has 6 Te at 2.84–2.99 Å; As has 3 to 6 Te at 2.62–3.21 Å.

The lowest states of the two searches for MnTe5As2, in the potential:
group  atoms  Å³/atom  meV/atom
C2/m      32    26.72       0.0
C2/m      16    26.72       0.0
P1        32    26.71       2.6
Cm        32    26.79       2.7
Pm        32    26.68       2.9
P1        32    26.71       3.0
Cm        32    26.68       3.3
Cm        32    26.73       3.4
Cm        32    26.78       3.5
Cm        32    26.65       3.9
Cm        32    26.73       4.2
C2/m      16    26.99       4.5

The lowest of them:
P1; a 3.993, b 13.843, c 15.646, α 94.4, β 97.3, γ 90.0
Mn 0.999 0.249 0.005
Mn 0.499 0.999 0.005
Mn 0.999 0.749 0.005
Mn 0.499 0.499 0.005
Te 0.451 0.157 0.909
Te 0.249 0.623 0.503
Te 0.361 0.807 0.728
Te 0.047 0.090 0.101
Te 0.638 0.691 0.281
Te 0.951 0.407 0.909
Te 0.750 0.875 0.506
Te 0.863 0.562 0.732
Te 0.546 0.341 0.100
Te 0.136 0.936 0.278
Te 0.452 0.657 0.910
Te 0.248 0.123 0.502
Te 0.361 0.308 0.727
Te 0.047 0.590 0.100
Te 0.638 0.190 0.282
Te 0.951 0.907 0.909
Te 0.751 0.375 0.507
Te 0.864 0.062 0.733
Te 0.547 0.841 0.100
Te 0.135 0.436 0.276
As 0.683 0.532 0.371
As 0.805 0.718 0.616
As 0.194 0.780 0.394
As 0.317 0.966 0.638
As 0.685 0.031 0.375
As 0.806 0.221 0.616
As 0.194 0.277 0.393
As 0.315 0.467 0.635
Mn has 6 Te at 2.74 Å; As has 6 Te at 2.70–3.15 Å.

The lowest states of the two searches for Mn2Te5As2, in the potential:
group  atoms  Å³/atom  meV/atom
P-1       36    27.07       0.0
P-1       36    27.07       0.0
P-1       36    26.87       0.3
P-1       36    26.87       0.3
C2/m      18    27.01       0.4
C2/m      18    27.00       0.4
C2/m      18    26.79       0.7
C2/m      18    26.80       0.7
P1        27    26.77       1.3
P1        27    26.76       1.3
P1        27    26.98       2.6
P1        36    26.94       3.3

The lowest of them:
P-1; a 8.114, b 8.153, c 17.132, α 83.8, β 83.2, γ 60.2
Mn 2i 0.698 0.956 0.312
Mn 2i 0.897 0.653 0.100
Mn 2i 0.190 0.956 0.312
Mn 2i 0.400 0.653 0.100
Te 2i 0.956 0.186 0.802
Te 2i 0.753 0.000 0.000
Te 2i 0.654 0.895 0.596
Te 2i 0.954 0.695 0.801
Te 2i 0.751 0.498 0.000
Te 2i 0.152 0.396 0.593
Te 2i 0.458 0.185 0.800
Te 2i 0.155 0.893 0.592
Te 2i 0.450 0.695 0.801
Te 2i 0.655 0.397 0.593
As 2i 0.393 0.156 0.118
As 2i 0.200 0.436 0.327
As 2i 0.905 0.139 0.100
As 2i 0.698 0.438 0.332
Mn has 6 Te at 2.83–3.04 Å; As has 3 or 6 Te at 2.61–3.12 Å.

The lowest states of the two searches for Mn2Te4As, in the potential:
group  atoms  Å³/atom  meV/atom
P21/c     28    26.52       0.0
P21/c     28    26.52       0.0
P-1       28    26.56       0.5
P-1       28    26.56       0.5
P-1       28    26.84       1.0
P2/c      28    26.62       1.2
P-1       28    26.89       1.9
P-1       28    26.86       2.0
P1        28    26.44       3.3
C2/m      14    26.31       4.6
P21/m     14    26.33       5.4
P1        28    26.32       5.7

The lowest of them:
P21/c; a 13.469, b 8.062, c 6.941, α 90.0, β 99.8, γ 90.0
Mn 4e 0.761 0.625 0.666
Mn 4e 0.499 0.873 0.747
Te 4e 0.112 0.876 0.616
Te 4e 0.621 0.117 0.959
Te 4e 0.376 0.127 0.549
Te 4e 0.119 0.124 0.129
As 4e 0.217 0.872 0.317
Mn has 6 Te at 2.81–2.94 Å; As has 4 Te at 2.65–3.15 Å.

The lowest states of the two searches for MnTeAsF, in the potential:
group  atoms  Å³/atom  meV/atom
P21/c     32    21.66       0.0
P-1       24    21.61       6.7
P-1       24    21.61       6.7
P-1       16    22.75       7.1
Pmc21     32    21.70       8.0
P1        12    22.11       8.5
P-1       32    22.24       9.1
Pnma      16    21.57       9.7
P-1       16    22.05      11.9
P1        24    21.62      13.8
Pna21     16    21.66      15.9
P21       24    21.59      16.9

The lowest of them:
P21/c; a 7.372, b 8.421, c 11.164, α 90.0, β 90.6, γ 90.0
Mn 4e 0.624 0.015 0.130
Mn 4e 0.869 0.998 0.870
Te 4e 0.621 0.728 0.817
Te 4e 0.886 0.318 0.781
As 4e 0.879 0.400 0.006
As 4e 0.624 0.906 0.525
F 4e 0.617 0.414 0.443
F 4e 0.868 0.565 0.553
Mn has 6 Te/F at 2.10–2.97 Å; As has 1 Te at 2.59–2.60 Å.

The lowest states of the two searches for Mn2Te5As2F2, in the potential:
group  atoms  Å³/atom  meV/atom
P1        22    24.31       0.0
Cm        22    25.64       0.2
Cm        22    24.31       0.3
Pm        44    25.65       0.6
Cm        22    24.42       0.7
P1        22    24.32       0.9
Pmn21     22    25.23      12.1
P21       22    25.53      25.9
P1        22    27.00      26.4
P1        22    27.59      27.9
P1        22    27.15      28.9
P1        22    26.28      31.5

The lowest of them:
P1; a 3.891, b 6.965, c 19.830, α 95.6, β 90.1, γ 90.0
Mn 0.492 0.148 0.746
Mn 0.991 0.489 0.514
Mn 0.992 0.640 0.747
Mn 0.991 0.012 0.517
Te 0.993 0.996 0.822
Te 0.996 0.095 0.148
Te 0.494 0.213 0.973
Te 0.492 0.795 0.674
Te 0.497 0.992 0.336
Te 0.493 0.494 0.824
Te 0.496 0.597 0.152
Te 0.994 0.702 0.969
Te 0.992 0.290 0.668
Te 0.998 0.481 0.325
As 0.497 0.305 0.236
As 0.495 0.902 0.042
As 0.997 0.801 0.263
As 0.995 0.393 0.065
F 0.491 0.026 0.540
F 0.491 0.489 0.540
F 0.990 0.741 0.475
F 0.991 0.233 0.459
Mn has 4 or 6 Te/F at 1.99–2.77 Å; As has 5 or 6 Te at 2.66–3.19 Å.
